# Isotope shifts of the vibrations: In2Ni3Si3, polymorph S33

The nominal charges in In2Ni3Si3 are In +3, Ni +2 and Si -4.

Settings, polymorph S33 of In2Ni3Si3
Our DFT code, 500 eV, 0 K, no spin or spin–orbit coupling; structure and forces: r²SCAN+rVV10
occupations: Gaussian smearing of 0.1 eV; no gap in r²SCAN+rVV10 on the 9×8×3 k-mesh
not calculated: anharmonicity, mixtures of isotopes

Largest harmonic isotope shift of an unmixed mode for each substitution, polymorph S33 of In2Ni3Si3
isotope  cm⁻¹   symmetry  element's share  shift (cm⁻¹)
³⁰Si     397.1  A2        95%              -12.04
⁶²Ni     408.3  B2        96%              -10.31
